# More states and competing phases in DFT: K3AgSe2O6

DFT here is VASP in r²SCAN+rVV10.

K2Se4O9, as DFT relaxed it:
P21/c; a 7.355, b 17.783, c 7.802, α 90.0, β 107.5, γ 90.0
K 4e 0.638 0.407 0.638
K 4e 0.335 0.251 0.873
Se 4e 0.872 0.242 0.969
Se 4e 0.171 0.424 0.666
Se 4e 0.691 0.413 0.188
Se 4e 0.105 0.409 0.058
O 4e 0.696 0.300 0.973
O 4e 0.919 0.308 0.656
O 4e 0.286 0.357 0.596
O 4e 0.927 0.406 0.281
O 4e 0.334 0.499 0.666
O 4e 0.591 0.355 0.301
O 4e 0.264 0.409 0.906
O 4e 0.907 0.064 0.411
O 4e 0.100 0.189 0.568
K has 6 or 8 O at 2.49–3.19 Å; Se has 2 or 3 O at 1.63–1.98 Å.

The relaxation of K2Se4O9 on the coarser k-mesh, printed by the script:
step   energy/eV  volume/Å³  force/(eV/Å)  pressure/GPa  cycles
   1  -567.73182   1031.939        0.2746        -0.893       9
   2  -567.83519   1012.121        0.2893        -0.592      10
   3  -567.93723    990.354        0.1823        -0.251      10
   4  -567.95332    969.158        0.0819         0.097      11
   5  -567.96668    968.886        0.0578         0.118      11
   6  -567.96544    972.466         0.048        -0.033      11
   7  -567.96987    973.044        0.0309        -0.038      11

VASP's OSZICAR for K2Se4O9, on the final 4×3×2 k-mesh:
       N       E                     dE             d eps       ncg     rms          rms(c)
DAV:   1    -0.568161214599E+03   -0.56816E+03   -0.80462E+00  9588   0.147E+01    0.310E+00
DAV:   2    -0.567952687880E+03    0.20853E+00   -0.94933E-01 10353   0.670E+00    0.183E+00
DAV:   3    -0.567972588575E+03   -0.19901E-01   -0.32669E-01 11703   0.179E+00    0.122E+00
DAV:   4    -0.567977989803E+03   -0.54012E-02   -0.53213E-02 11775   0.146E+00    0.614E-01
DAV:   5    -0.567971514695E+03    0.64751E-02   -0.18172E-02 11055   0.756E-01    0.256E-01
DAV:   6    -0.567972020074E+03   -0.50538E-03   -0.11098E-02 12711   0.369E-01    0.175E-01
DAV:   7    -0.567971763888E+03    0.25619E-03   -0.10028E-03 10605   0.166E-01    0.106E-01
DAV:   8    -0.567971802255E+03   -0.38367E-04   -0.62562E-04 12810   0.933E-02    0.400E-02
DAV:   9    -0.567971803515E+03   -0.12599E-05   -0.39904E-05  6078   0.416E-02
   1 F= -.56797180E+03 E0= -.56797180E+03  d E =-.294179E-22

K2Se2O7, as DFT relaxed it:
C2/c; a 12.717, b 7.459, c 7.432, α 90.0, β 94.0, γ 90.0
K 8f 0.645 0.146 0.367
Se 8f 0.607 0.678 0.373
O 8f 0.555 0.803 0.523
O 8f 0.664 0.801 0.228
O 8f 0.175 0.009 0.450
O 4e 0.500 0.562 0.250
K has 8 O at 2.71–3.07 Å; Se has 4 O at 1.62–1.81 Å.

The relaxation of K2Se2O7 on the coarser k-mesh, printed by the script:
step   energy/eV  volume/Å³  force/(eV/Å)  pressure/GPa  cycles
   1  -197.41423    366.553         0.206        -0.747       9
   2  -197.45478    359.269        0.2166        -0.247      10
   3  -197.48554    348.467        0.1072        -0.003      11
   4   -197.4926    350.152        0.0367         0.008      10
   5  -197.49303    351.578        0.0285        -0.061      10

VASP's OSZICAR for K2Se2O7, on the final 4×4×3 k-mesh:
       N       E                     dE             d eps       ncg     rms          rms(c)
DAV:   1    -0.197522901018E+03   -0.19752E+03   -0.27749E+00  4424   0.159E+01    0.164E+00
DAV:   2    -0.197490093079E+03    0.32808E-01   -0.31052E-01  5696   0.485E+00    0.141E+00
DAV:   3    -0.197493436201E+03   -0.33431E-02   -0.43373E-02  4952   0.114E+00    0.848E-01
DAV:   4    -0.197494886594E+03   -0.14504E-02   -0.11942E-02  6144   0.870E-01    0.199E-01
DAV:   5    -0.197494568826E+03    0.31777E-03   -0.11387E-03  5064   0.434E-01    0.114E-01
DAV:   6    -0.197494649215E+03   -0.80389E-04   -0.90800E-04  5864   0.143E-01    0.675E-02
DAV:   7    -0.197494633400E+03    0.15815E-04   -0.12526E-04  5128   0.142E-01    0.231E-02
DAV:   8    -0.197494636597E+03   -0.31975E-05   -0.39824E-05  4544   0.367E-02
   1 F= -.19749464E+03 E0= -.19749464E+03  d E =-.721577E-28

Ag2SeO4, as DFT relaxed it:
Fddd (origin choice 1); a 5.779, b 10.897, c 12.841, α 90.0, β 90.0, γ 90.0
Ag 16f 0.000 0.803 0.000
Se 8b 0.500 0.000 0.000
O 32h 0.661 0.909 0.074
Ag has 6 O at 2.35–2.67 Å; Se has 4 O at 1.66 Å.

The relaxation of Ag2SeO4 on the coarser k-mesh, printed by the script:
step   energy/eV  volume/Å³  force/(eV/Å)  pressure/GPa  cycles
   1  -157.34388    206.931        0.0385        -1.292       9
   2  -157.36645     202.81         0.036        -0.072      11
   3  -157.36862     201.84        0.0076         0.148       9
   4  -157.36864     202.17        0.0053        -0.072      12

VASP's OSZICAR for Ag2SeO4, on the final 5×4×4 k-mesh:
       N       E                     dE             d eps       ncg     rms          rms(c)
DAV:   1    -0.157453244293E+03   -0.15745E+03   -0.40175E+00  9641   0.189E+01    0.228E+00
DAV:   2    -0.157369796020E+03    0.83448E-01   -0.43911E-01 10924   0.892E+00    0.117E+00
DAV:   3    -0.157369350462E+03    0.44556E-03   -0.78678E-02 11509   0.203E+00    0.489E-01
DAV:   4    -0.157369416758E+03   -0.66295E-04   -0.13968E-02 10572   0.157E+00    0.219E-01
DAV:   5    -0.157368918140E+03    0.49862E-03   -0.25780E-03 11764   0.707E-01    0.266E-02
DAV:   6    -0.157368963608E+03   -0.45468E-04   -0.27787E-04 10996   0.119E-01    0.213E-02
DAV:   7    -0.157368970910E+03   -0.73022E-05   -0.92401E-06  6868   0.295E-02    0.968E-03
DAV:   8    -0.157368976977E+03   -0.60669E-05   -0.57559E-06  5036   0.276E-02    0.166E-03
DAV:   9    -0.157368978089E+03   -0.11117E-05   -0.44588E-06  4460   0.240E-02
   1 F= -.15736898E+03 E0= -.15736898E+03  d E =-.949126E-83

SeO2, as DFT relaxed it:
P42/mbc; a 8.278, b 8.278, c 5.065, α 90.0, β 90.0, γ 90.0
Se 8h 0.293 0.365 0.500
O 8h 0.328 0.559 0.500
O 8g 0.137 0.363 0.250
Se has 3 O at 1.64–1.81 Å.

The relaxation of SeO2 on the coarser k-mesh, printed by the script:
step   energy/eV  volume/Å³  force/(eV/Å)  pressure/GPa  cycles
   1   -223.5078    369.929         0.175        -1.127       9
   2  -223.56247    362.568        0.1992        -0.754      12
   3  -223.62285    347.287        0.0813         0.202      11
   4  -223.62374    347.027        0.0134         0.024      10

VASP's OSZICAR for SeO2, on the final 5×3×3 k-mesh:
       N       E                     dE             d eps       ncg     rms          rms(c)
DAV:   1    -0.223659882012E+03   -0.22366E+03   -0.29389E+00  2592   0.151E+01    0.148E+00
DAV:   2    -0.223638840687E+03    0.21041E-01   -0.26372E-01  2880   0.392E+00    0.798E-01
DAV:   3    -0.223638977128E+03   -0.13644E-03   -0.38000E-02  2712   0.102E+00    0.448E-01
DAV:   4    -0.223639726077E+03   -0.74895E-03   -0.10246E-02  2896   0.667E-01    0.141E-01
DAV:   5    -0.223639560914E+03    0.16516E-03   -0.96161E-04  2992   0.438E-01    0.461E-02
DAV:   6    -0.223639622099E+03   -0.61184E-04   -0.35070E-04  2744   0.103E-01    0.237E-02
DAV:   7    -0.223639632354E+03   -0.10256E-04   -0.19171E-05  1792   0.562E-02    0.816E-03
DAV:   8    -0.223639634600E+03   -0.22459E-05   -0.16170E-05  1200   0.404E-02
   1 F= -.22363963E+03 E0= -.22363963E+03  d E =-.484772E-21

Ag2SeO3, as DFT relaxed it:
P21/c; a 4.770, b 10.213, c 6.941, α 90.0, β 90.8, γ 90.0
Ag 4e 0.728 0.418 0.378
Ag 4e 0.273 0.245 0.091
Se 4e 0.752 0.092 0.350
O 4e 0.809 0.280 0.693
O 4e 0.778 0.537 0.694
O 4e 0.392 0.104 0.359
Ag has 5 or 6 O at 2.31–2.69 Å; Se has 3 O at 1.71–1.72 Å.

The relaxation of Ag2SeO3 on the coarser k-mesh, printed by the script:
step   energy/eV  volume/Å³  force/(eV/Å)  pressure/GPa  cycles
   1  -290.05876    350.668        0.1589        -1.465      10
   2  -290.10764    343.678        0.1768        -0.662      10
   3  -290.18124    338.388        0.1006         0.231      10
   4  -290.19877    337.841        0.1064         0.123      11
   5  -290.21335    336.233        0.1453         0.189      11
   6  -290.22302     337.59        0.0638         0.021      11
   7  -290.22588     338.11        0.0355        -0.053      11

VASP's OSZICAR for Ag2SeO3, on the final 5×4×3 k-mesh:
       N       E                     dE             d eps       ncg     rms          rms(c)
DAV:   1    -0.290299358332E+03   -0.29030E+03   -0.50641E+00  9016   0.146E+01    0.234E+00
DAV:   2    -0.290241134268E+03    0.58224E-01   -0.42090E-01 10456   0.512E+00    0.133E+00
DAV:   3    -0.290237177260E+03    0.39570E-02   -0.52255E-02 10536   0.110E+00    0.647E-01
DAV:   4    -0.290236018464E+03    0.11588E-02   -0.82260E-03 10600   0.716E-01    0.175E-01
DAV:   5    -0.290235286427E+03    0.73204E-03   -0.20789E-03 10728   0.300E-01    0.407E-02
DAV:   6    -0.290235377270E+03   -0.90843E-04   -0.51026E-04  9920   0.100E-01    0.390E-02
DAV:   7    -0.290235359541E+03    0.17729E-04   -0.39950E-05  7760   0.650E-02    0.155E-02
DAV:   8    -0.290235367362E+03   -0.78215E-05   -0.12341E-05  4504   0.235E-02    0.351E-03
DAV:   9    -0.290235372209E+03   -0.48464E-05   -0.59119E-06  4240   0.203E-02
   1 F= -.29023537E+03 E0= -.29023537E+03  d E =-.202910E-14
